# Searches of neighbouring compositions: Co12PbO19

DFT here is VASP in r²SCAN+rVV10. “The potential” is a learned interatomic potential.

Co8PbO16, as DFT relaxed it:
P-1; a 5.611, b 6.649, c 6.848, α 84.6, β 78.2, γ 77.8
Co 2i 0.670 0.006 0.818
Co 2i 0.168 0.010 0.818
Co 2i 0.426 0.315 0.479
Co 2i 0.928 0.315 0.473
Pb 1e 0.500 0.500 0.000
O 2i 0.355 0.151 0.939
O 2i 0.850 0.150 0.941
O 2i 0.678 0.186 0.603
O 2i 0.177 0.187 0.603
O 2i 0.668 0.467 0.348
O 2i 0.173 0.469 0.351
O 2i 0.479 0.857 0.727
O 2i 0.979 0.865 0.722
Co has 6 O at 1.80–1.90 Å; Pb has 10 O at 2.71–2.88 Å.

The relaxation of Co8PbO16 on the coarser k-mesh, printed by the script:
step   energy/eV  volume/Å³  force/(eV/Å)  pressure/GPa  cycles
   1   -291.4573    244.532        0.5261        -2.039      28
   2  -291.53067    243.367        0.1534         0.245      15
   3  -291.54088    243.258        0.0449          0.42      15
   4  -291.54425    244.004        0.0287         0.186      13
   5  -291.54427    244.769        0.0193        -0.394      14
   6  -291.54529    244.387         0.007        -0.289      16
   7  -291.54268    243.314        0.0104         0.587      15
   8  -291.54546    244.059        0.0032         0.156      14

VASP's OSZICAR for Co8PbO16, on the final 6×5×5 k-mesh:
       N       E                     dE             d eps       ncg     rms          rms(c)
DAV:   1     0.885010905047E+04    0.88501E+04   -0.95666E+04 71732   0.450E+03
DAV:   2     0.299045341559E+04   -0.58597E+04   -0.52783E+04 61976   0.172E+03
DAV:   3     0.470122591293E+03   -0.25203E+04   -0.23448E+04 78080   0.103E+03
DAV:   4    -0.206378444167E+03   -0.67650E+03   -0.58931E+03 95848   0.707E+02
DAV:   5    -0.396500924503E+03   -0.19012E+03   -0.16108E+03 96784   0.498E+02
DAV:   6    -0.451775470379E+03   -0.55275E+02   -0.51235E+02 96540   0.292E+02    0.714E+01
DAV:   7    -0.278101574309E+03    0.17367E+03   -0.33756E+02 90488   0.390E+02    0.270E+01
DAV:   8    -0.285493515144E+03   -0.73919E+01   -0.99286E+01 99712   0.207E+02    0.589E+01
DAV:   9    -0.281164925906E+03    0.43286E+01   -0.20005E+01 90128   0.138E+02    0.335E+01
DAV:  10    -0.281690455753E+03   -0.52553E+00   -0.51552E+00 95216   0.572E+01    0.300E+01
DAV:  11    -0.288963640690E+03   -0.72732E+01   -0.45602E+00 95952   0.605E+01    0.355E+01
DAV:  12    -0.288191363620E+03    0.77228E+00   -0.55805E+00 73656   0.100E+02    0.199E+01
DAV:  13    -0.289508459456E+03   -0.13171E+01   -0.20416E+00 99712   0.176E+01    0.171E+01
DAV:  14    -0.290586618932E+03   -0.10782E+01   -0.38634E-01 96560   0.238E+01    0.144E+01
DAV:  15    -0.290337059966E+03    0.24956E+00   -0.38789E-01 98224   0.243E+01    0.126E+01
DAV:  16    -0.291359802383E+03   -0.10227E+01   -0.68231E-01 97368   0.302E+01    0.488E+00
DAV:  17    -0.291319389019E+03    0.40413E-01   -0.30822E-01 95608   0.127E+01    0.479E+00
DAV:  18    -0.291474880756E+03   -0.15549E+00   -0.96467E-02 99336   0.952E+00    0.258E+00
DAV:  19    -0.291533557558E+03   -0.58677E-01   -0.95717E-02 98384   0.840E+00    0.167E+00
DAV:  20    -0.291556195137E+03   -0.22638E-01   -0.61460E-02 99088   0.635E+00    0.111E+00
DAV:  21    -0.291557957503E+03   -0.17624E-02   -0.18812E-02 96224   0.448E+00    0.579E-01
DAV:  22    -0.291560505575E+03   -0.25481E-02   -0.75740E-03 99696   0.165E+00    0.284E-01
DAV:  23    -0.291560960788E+03   -0.45521E-03   -0.15970E-03 93776   0.103E+00    0.200E-01
DAV:  24    -0.291561162057E+03   -0.20127E-03   -0.60577E-04 90432   0.804E-01    0.854E-02
DAV:  25    -0.291561187988E+03   -0.25931E-04   -0.20980E-04 91944   0.353E-01    0.364E-02
DAV:  26    -0.291561208386E+03   -0.20397E-04   -0.54380E-05 66856   0.154E-01    0.253E-02
DAV:  27    -0.291561212041E+03   -0.36548E-05   -0.10338E-05 34096   0.148E-01
   1 F= -.29156121E+03 E0= -.29154651E+03  d E =-.293996E-01  mag=     6.0031

PbO2, as DFT relaxed it:
P42/mnm; a 4.964, b 4.964, c 3.413, α 90.0, β 90.0, γ 90.0
Pb 2a 0.000 0.000 0.000
O 4f 0.307 0.307 0.000
Pb has 6 O at 2.16–2.18 Å.

The relaxation of PbO2 on the coarser k-mesh, printed by the script:
step   energy/eV  volume/Å³  force/(eV/Å)  pressure/GPa  cycles
   1  -140.24211     85.017        0.0891         -1.02       9
   2  -140.24897     84.122        0.0162         0.037      10

VASP's OSZICAR for PbO2, on the final 7×5×5 k-mesh:
       N       E                     dE             d eps       ncg     rms          rms(c)
DAV:   1    -0.140243327415E+03   -0.14024E+03   -0.12698E+00  3360   0.169E+01    0.930E-01
DAV:   2    -0.140243872631E+03   -0.54522E-03   -0.63475E-02  4072   0.312E+00    0.488E-01
DAV:   3    -0.140244463064E+03   -0.59043E-03   -0.38542E-03  3472   0.813E-01    0.128E-01
DAV:   4    -0.140244632276E+03   -0.16921E-03   -0.42183E-04  3864   0.206E-01    0.272E-02
DAV:   5    -0.140244623291E+03    0.89850E-05   -0.53127E-05  3728   0.153E-01    0.839E-03
DAV:   6    -0.140244625646E+03   -0.23542E-05   -0.41159E-06  2448   0.214E-02    0.327E-03
DAV:   7    -0.140244624386E+03    0.12599E-05   -0.84932E-07  1736   0.114E-02
   1 F= -.14024462E+03 E0= -.14024462E+03  d E =-.158590E-05

O, as DFT relaxed it:
C2/m; a 5.628, b 3.272, c 4.215, α 90.0, β 121.6, γ 90.0
O 4i 0.521 0.500 0.156
O–O contacts of 1.21 Å.

The relaxation of O on the coarser k-mesh, printed by the script:
step  energy/eV  volume/Å³  force/(eV/Å)  pressure/GPa  cycles
   1    -11.602     37.096        1.6861          -3.3      19
   2   -11.6032     36.359        1.6812        -3.323      12
   3   -11.6108     32.084        1.4125         -2.62      13
   4  -11.61164     31.813        1.3278         3.004      12
   5  -11.62405     36.474        0.3525        -0.935      14
   6  -11.62739     34.811        0.1658        -0.515      12
   7  -11.62689     31.366        0.0635          0.44      13
   8  -11.63092     33.064        0.2554        -0.515      13
   9  -11.63252     32.194          0.31        -0.506      11
  10  -11.63317      32.34        0.2846         0.635      12
  11  -11.63546     32.888        0.1296        -0.302      12
  12  -11.63578     32.996        0.1049        -0.259      11
  13  -11.63597     33.188        0.0408        -0.013      12
  14  -11.63599     33.132        0.0681        -0.212      12
  15  -11.63602     33.067        0.0033        -0.077      12

VASP's OSZICAR for O, on the final 13×12×9 k-mesh:
       N       E                     dE             d eps       ncg     rms          rms(c)
DAV:   1     0.924235187546E+02    0.92424E+02   -0.59968E+03 53452   0.733E+02
DAV:   2    -0.907791549631E+01   -0.10150E+03   -0.86574E+02 66642   0.289E+02
DAV:   3    -0.157691580353E+02   -0.66912E+01   -0.65895E+01 77135   0.691E+01
DAV:   4    -0.158821616989E+02   -0.11300E+00   -0.11291E+00 70098   0.115E+01
DAV:   5    -0.158847937027E+02   -0.26320E-02   -0.26316E-02 74327   0.192E+00
DAV:   6    -0.158848735420E+02   -0.79839E-04   -0.79832E-04 71868   0.349E-01    0.607E+00
DAV:   7    -0.115517171239E+02    0.43332E+01   -0.76151E-01 62070   0.124E+01    0.411E+00
DAV:   8    -0.116418191329E+02   -0.90102E-01   -0.29687E-01 72993   0.553E+00    0.193E+00
DAV:   9    -0.116138669820E+02    0.27952E-01   -0.87754E-02 82262   0.281E+00    0.983E-01
DAV:  10    -0.116348087841E+02   -0.20942E-01   -0.29323E-02 63256   0.196E+00    0.320E-01
DAV:  11    -0.116356508221E+02   -0.84204E-03   -0.21245E-03 70067   0.524E-01    0.127E-01
DAV:  12    -0.116357506184E+02   -0.99796E-04   -0.32597E-04 62289   0.226E-01    0.687E-02
DAV:  13    -0.116358714025E+02   -0.12078E-03   -0.10593E-04 60684   0.107E-01    0.123E-02
DAV:  14    -0.116358758479E+02   -0.44454E-05   -0.63748E-06 76452   0.201E-02    0.783E-03
DAV:  15    -0.116358775286E+02   -0.16807E-05   -0.58867E-06 61994   0.245E-02    0.395E-03
DAV:  16    -0.116358774535E+02    0.75158E-07   -0.82432E-07 63200   0.829E-03
   1 F= -.11635877E+02 E0= -.11635877E+02  d E =-.857000E-19  mag=     2.0000

The lowest states of the two searches for Co8PbO16, in the potential:
group  atoms  Å³/atom  meV/atom
P-1       25     9.78       0.0
P-1       25     9.78       0.0
P-1       50     9.81       8.4
P1        50     9.84      49.7
P1        50     9.82      49.7
P1        50     9.91      60.4
P1        50    10.02      66.3
P1        50     9.93      72.4
P1        50    10.16      76.9
P1        50     9.97      77.3
P1        50    10.14      78.2
P1        50    10.03      78.5

The lowest of them:
P-1; a 5.617, b 6.591, c 6.929, α 82.9, β 78.3, γ 77.6
Co 2i 0.671 0.001 0.820
Co 2i 0.169 0.005 0.820
Co 2i 0.428 0.315 0.476
Co 2i 0.929 0.314 0.469
Pb 1e 0.500 0.500 0.000
O 2i 0.357 0.150 0.931
O 2i 0.852 0.150 0.934
O 2i 0.682 0.175 0.596
O 2i 0.183 0.176 0.595
O 2i 0.666 0.475 0.349
O 2i 0.171 0.477 0.352
O 2i 0.479 0.838 0.743
O 2i 0.979 0.852 0.734
Co has 6 O at 1.80–1.90 Å; Pb has 10 O at 2.67–2.76 Å.

The lowest of them:
P1; a 4.868, b 7.211, c 8.623, α 107.8, β 106.2, γ 90.4
Co 0.787 0.418 0.537
Co 0.435 0.108 0.880
Co 0.890 0.242 0.791
Co 0.005 0.023 0.015
Co 0.587 0.418 0.137
Co 0.225 0.089 0.457
Co 0.227 0.534 0.420
Co 0.100 0.763 0.206
Co 0.568 0.919 0.136
Pb 0.774 0.868 0.542
Pb 0.409 0.590 0.831
O 0.614 0.353 0.903
O 0.618 0.188 0.564
O 0.987 0.470 0.765
O 0.746 0.003 0.800
O 0.701 0.147 0.097
O 0.145 0.096 0.670
O 0.265 0.013 0.227
O 0.009 0.639 0.561
O 0.291 0.892 0.923
O 0.532 0.585 0.618
O 0.333 0.803 0.429
O 0.061 0.306 0.432
O 0.188 0.246 0.992
O 0.408 0.657 0.110
O 0.872 0.924 0.329
O 0.962 0.527 0.217
O 0.818 0.792 0.016
O 0.516 0.419 0.332
Co has 6 O at 1.80–2.13 Å; Pb has 6 O at 2.04–2.40 Å.

The lowest of them:
P1; a 4.838, b 4.838, c 16.143, α 87.1, β 84.3, γ 60.0
Co 0.994 0.012 0.648
Co 0.043 0.012 0.498
Co 0.877 0.011 0.998
Co 0.093 0.013 0.349
Co 0.543 0.678 0.998
Co 0.665 0.679 0.634
Co 0.753 0.679 0.367
Co 0.333 0.345 0.630
Co 0.208 0.345 0.002
Co 0.421 0.346 0.363
Pb 0.814 0.680 0.181
Pb 0.273 0.343 0.816
O 0.529 0.005 0.060
O 0.713 0.320 0.575
O 0.757 0.369 0.299
O 0.761 0.016 0.422
O 0.559 0.345 0.939
O 0.622 0.015 0.698
O 0.187 0.682 0.061
O 0.326 0.009 0.575
O 0.465 0.009 0.299
O 0.373 0.705 0.422
O 0.229 0.015 0.939
O 0.330 0.656 0.698
O 0.852 0.347 0.061
O 0.015 0.707 0.575
O 0.105 0.661 0.299
O 0.072 0.317 0.422
O 0.900 0.674 0.939
O 0.981 0.364 0.698
Co has 6 O at 1.88–1.93 Å; Pb has 6 O at 2.44–2.54 Å.

The lowest states of the two searches for Co7PbO13, in the potential:
group  atoms  Å³/atom  meV/atom
P1        42     9.29       0.0
P1        42     9.31       9.7
P1        42     9.31       9.7
P1        42     9.85      12.9
P1        42     9.34      15.9
P1        42     9.34      19.1
Pm        42    10.11      25.0
P1        42     9.47      26.6
P1        42    10.00      27.5
P1        42     9.34      28.6
P1        42    10.00      29.5
P1        42     9.98      29.8

The lowest of them:
P1; a 5.560, b 8.246, c 9.029, α 73.9, β 81.5, γ 80.7
Co 0.912 0.063 0.226
Co 0.623 0.869 0.590
Co 0.412 0.564 0.722
Co 0.054 0.392 0.311
Co 0.702 0.755 0.362
Co 0.769 0.213 0.650
Co 0.630 0.346 0.057
Co 0.403 0.064 0.230
Co 0.062 0.923 0.774
Co 0.917 0.564 0.721
Co 0.548 0.423 0.315
Co 0.198 0.754 0.385
Co 0.276 0.215 0.629
Co 0.185 0.264 0.891
Pb 0.067 0.672 0.046
Pb 0.539 0.867 0.959
O 0.421 0.893 0.423
O 0.002 0.634 0.307
O 0.815 0.469 0.155
O 0.791 0.053 0.835
O 0.115 0.176 0.290
O 0.060 0.087 0.591
O 0.680 0.639 0.579
O 0.457 0.330 0.719
O 0.919 0.210 0.028
O 0.366 0.791 0.739
O 0.642 0.509 0.865
O 0.780 0.364 0.453
O 0.703 0.928 0.177
O 0.889 0.894 0.421
O 0.484 0.647 0.307
O 0.338 0.462 0.154
O 0.255 0.059 0.833
O 0.617 0.204 0.260
O 0.569 0.095 0.584
O 0.185 0.616 0.582
O 0.989 0.331 0.716
O 0.430 0.197 0.026
O 0.845 0.790 0.740
O 0.144 0.499 0.870
O 0.278 0.365 0.446
O 0.202 0.921 0.191
Co has 5 or 6 O at 1.77–2.03 Å; Pb has 4 or 5 O at 2.20–2.59 Å (uncounted ones from 2.68).

The lowest states of the two searches for Co8PbO14, in the potential:
group  atoms  Å³/atom  meV/atom
P1        46     8.87       0.0
P-1       46    10.03       0.8
P-1       46     9.93       1.7
P-1       46     9.93       2.8
P1        23     9.91       2.9
P1        46     9.17       5.7
P1        46    10.19      22.2
P1        23    10.03      22.8
P1        46    10.06      23.2
P1        46    10.06      24.4
P1        46    10.29      25.2
P1        23    10.09      25.6

The lowest of them:
P1; a 4.853, b 5.143, c 18.638, α 95.6, β 90.3, γ 118.1
Co 0.602 0.262 0.143
Co 0.934 0.921 0.435
Co 0.584 0.220 0.328
Co 0.656 0.403 0.471
Co 0.977 0.020 0.263
Co 0.321 0.705 0.370
Co 0.227 0.505 0.024
Co 0.577 0.227 0.642
Co 0.885 0.822 0.916
Co 0.187 0.436 0.708
Co 0.537 0.126 0.812
Co 0.856 0.744 0.607
Co 0.622 0.306 0.958
Co 0.933 0.925 0.750
Co 0.281 0.615 0.854
Co 0.256 0.574 0.539
Pb 0.263 0.597 0.202
Pb 0.941 0.927 0.085
O 0.564 0.861 0.290
O 0.332 0.858 0.098
O 0.808 0.285 0.051
O 0.093 0.649 0.453
O 0.658 0.081 0.413
O 0.871 0.666 0.188
O 0.396 0.239 0.236
O 0.854 0.129 0.181
O 0.349 0.395 0.106
O 0.592 0.545 0.387
O 0.155 0.967 0.348
O 0.015 0.390 0.307
O 0.640 0.665 0.996
O 0.244 0.236 0.491
O 0.500 0.756 0.770
O 0.267 0.909 0.587
O 0.823 0.385 0.561
O 0.051 0.561 0.940
O 0.618 0.987 0.897
O 0.918 0.599 0.690
O 0.358 0.178 0.728
O 0.851 0.067 0.665
O 0.418 0.498 0.624
O 0.549 0.446 0.873
O 0.112 0.872 0.833
O 0.969 0.295 0.792
O 0.689 0.763 0.516
O 0.191 0.136 0.979
Co has 6 O at 1.82–2.04 Å; Pb has 7 O at 2.08–2.40 Å.

The lowest states of the two searches for Co8PbO15, in the potential:
group  atoms  Å³/atom  meV/atom
P-1       48     9.11       0.0
P-1       48     9.12       0.0
P-1       48     9.14       3.1
P-1       48     9.14       3.1
P-1       48     9.11       3.3
P-1       48     9.10       3.3
P-1       48     9.09       6.6
P-1       48     9.09       6.6
P-1       48     9.13       7.8
P1        48     9.15       8.0
P1        48     9.15       8.0
P1        48     9.20       9.6

The lowest of them:
P-1; a 7.194, b 8.338, c 8.771, α 109.7, β 96.2, γ 113.2
Co 2i 0.175 0.666 0.842
Co 2i 0.651 0.657 0.317
Co 2i 0.017 0.808 0.203
Co 2i 0.195 0.487 0.055
Co 2i 0.464 0.178 0.280
Co 2i 0.639 0.855 0.107
Co 1f 0.500 0.000 0.500
Co 1a 0.000 0.000 0.000
Co 2i 0.673 0.472 0.556
Pb 2i 0.904 0.185 0.413
O 2i 0.305 0.955 0.303
O 2i 0.370 0.512 0.241
O 2i 0.004 0.566 0.147
O 2i 0.680 0.434 0.312
O 2i 0.372 0.324 0.454
O 2i 0.293 0.343 0.893
O 2i 0.633 0.889 0.341
O 2i 0.648 0.103 0.173
O 2i 0.292 0.147 0.091
O 2i 0.354 0.712 0.033
O 2i 0.018 0.765 0.977
O 2i 0.964 0.587 0.645
O 2i 0.066 0.177 0.607
O 2i 0.651 0.229 0.485
O 2i 0.055 0.002 0.801
Co has 6 O at 1.80–2.06 Å; Pb has 6 O at 1.99–2.35 Å.

The lowest states of the two searches for Co9PbO16, in the potential:
group  atoms  Å³/atom  meV/atom
Pm        26     9.54       0.0
Pm        26     9.56       4.3
P1        52     9.62       6.2
C2/m      52     9.72       6.8
P3m1      26     9.70       7.0
P3m1      26     9.70       7.0
P2/m      52     9.72       8.9
Cm        52     9.68       9.5
Cm        52     9.76      11.4
P-4m2     26    10.15      12.3
P1        26     9.07      16.2
P-1       52     9.87      18.2

The lowest of them:
Pm; a 4.826, b 5.684, c 9.138, α 90.0, β 98.2, γ 90.0
Co 1a 0.449 0.000 0.446
Co 1a 0.356 0.000 0.077
Co 1b 0.983 0.500 0.969
Co 2c 0.424 0.744 0.764
Co 1b 0.409 0.500 0.240
Co 1a 0.927 0.000 0.767
Co 2c 0.906 0.249 0.239
Pb 1b 0.867 0.500 0.544
O 2c 0.624 0.727 0.363
O 1b 0.493 0.500 0.639
O 2c 0.082 0.788 0.645
O 1a 0.296 0.000 0.869
O 1a 0.724 0.000 0.134
O 1b 0.303 0.500 0.874
O 1a 0.099 0.000 0.339
O 2c 0.181 0.285 0.114
O 1b 0.099 0.500 0.346
O 1a 0.569 0.000 0.656
O 2c 0.787 0.251 0.867
O 1b 0.720 0.500 0.131
Co has 4 or 6 O at 1.78–2.08 Å; Pb has 6 O at 2.08–2.28 Å.

The lowest states of the two searches for Co10PbO17, in the potential:
group  atoms  Å³/atom  meV/atom
Cm        28     9.76       0.0
P1        56     9.77       8.0
Cm        56     9.88      11.1
Pm        56     9.82      11.2
P1        56     9.78      14.4
P1        56     9.82      16.2
Pm        28     9.73      22.7
P1        56     9.73      23.9
P1        56     9.75      27.1
P1        56     9.77      29.2
P1        28     9.80      29.3
P1        56     9.80      29.3

The lowest of them:
Cm; a 9.853, b 5.713, c 10.419, α 90.0, β 111.3, γ 90.0
Co 2a 0.429 0.500 0.809
Co 2a 0.547 0.000 0.687
Co 2a 0.238 0.500 0.246
Co 2a 0.237 0.000 0.748
Co 4b 0.727 0.753 0.512
Co 4b 0.248 0.752 0.988
Co 2a 0.469 0.500 0.505
Co 2a 0.493 0.000 0.986
Pb 2a 0.083 0.000 0.206
O 2a 0.106 0.500 0.428
O 2a 0.863 0.500 0.081
O 2a 0.338 0.000 0.622
O 4b 0.329 0.716 0.388
O 4b 0.361 0.223 0.874
O 2a 0.349 0.500 0.610
O 2a 0.139 0.000 0.875
O 2a 0.075 0.500 0.287
O 2a 0.625 0.000 0.887
O 4b 0.135 0.282 0.099
O 4b 0.112 0.783 0.625
O 2a 0.355 0.500 0.108
O 2a 0.107 0.000 0.415
Co has 4 or 6 O at 1.80–2.14 Å; Pb has 4 O at 2.11–2.12 Å; O–O contacts of 1.39 Å.

The lowest of them:
P-1; a 4.853, b 6.018, c 6.460, α 105.9, β 95.1, γ 108.1
Co 2i 0.202 0.910 0.399
Co 2i 0.400 0.304 0.798
Pb 2i 0.066 0.744 0.810
O 2i 0.262 0.606 0.321
O 2i 0.417 0.986 0.683
O 2i 0.579 0.366 0.087
O 2i 0.849 0.784 0.489
O 2i 0.033 0.138 0.865
Co has 6 O at 1.86–1.96 Å; Pb has 6 O at 2.09–2.36 Å.

The lowest of them:
C2/m; a 10.641, b 5.827, c 4.914, α 90.0, β 110.0, γ 90.0
Co 2a 0.000 0.000 0.000
Co 4h 0.000 0.750 0.500
Pb 4i 0.716 0.000 0.170
O 4i 0.892 0.500 0.533
O 4i 0.903 0.000 0.591
O 8j 0.607 0.718 0.894
Co has 6 O at 1.89–1.92 Å; Pb has 6 O at 2.15–2.38 Å.
